# The study of a defect in HSE06 for S420: KV12Ag2Au9O36

Its self-consistent runs, the preliminary ones and those for corrections included. Energies and band edges depend on the program, functional, cutoff and k-points. A gap that is reported also takes in k-points off these meshes. Identical rows are listed once. VASP's pressures are less well converged than its energies
| Program | Functional | Cutoff (eV) | Cell | Å³/atom | k-points | Energy (eV) | Band edges on its mesh (eV) | Pressure (GPa) | Largest force (eV/Å) |
| --- | --- | --- | --- | --- | --- | --- | --- | --- | --- |
| Our DFT code | r2scan+rvv10 | 500 | K1Ag2Au9V12O36 | 15.274 | 7 | −190657.41777 | 6.7912 8.1289 | −0.144 | 0.0897 |
| Our DFT code | r2scan+rvv10 | 500 | K1Ag2Au9V12O36 | 15.270 | 7 | −190657.42128 | 6.8058 8.1395 | −0.001 | 0.0053 |
| Our DFT code | r2scan+rvv10 | 500 | K1Ag2Au9V12O36 | 15.270 | 31 | −190657.42114 | 6.8105 8.1435 | −0.001 | 0.0052 |
| Our DFT code | r2scan (the frozen core as stored) | 500 | K1Ag2Au9V12O36 | 15.270 | 7 | −190710.32344 | 6.7979 8.1586 | 1.088 | 0.0673 |
| Our DFT code | r2scan (the frozen core as stored) | 500 | K1Ag2Au9V12O36 | 15.270 | 31 | −190710.32344 | 6.8290 8.1594 | 1.088 | 0.0673 |
| Our DFT code | r2scan (the frozen core as stored) | 500 | K1Ag2Au9V12O36 | 15.270 | 31 | −190710.32344 | 6.8290 8.1594 |  |  |
| Our DFT code | hse06 (the frozen core as stored) | 500 | K1Ag2Au9V12O36 | 15.270 | 4 | −190457.02516 | 6.4667 8.5948 |  |  |
| Our DFT code | r2scan (the frozen core as stored) | 500 | K1Ag2Au9V12O36 | 15.270 | 14 | −190710.32349 | 6.8246 8.1556 | 1.088 | 0.0673 |
| VASP | r2scan | 420 | K1Ag2Au9V12O36 | 15.270 | 14 | −994.64914 |  | 0.872 | 0.8522 |
| VASP | r2scan+rvv10 | 420 | K1Ag2Au9V12O36 | 15.270 | 14 | −979.75624 |  | −0.162 | 0.9087 |
| Our DFT code | r2scan | 500 | K1Ag2Au9V12O36 | 15.270 | 7 | −190710.29248 | 6.7994 8.1616 | 1.126 | 0.0602 |
| Our DFT code | r2scan | 500 | K1Ag2Au9V12O36 | 15.270 | 31 | −190710.29249 | 6.8306 8.1625 | 1.126 | 0.0602 |
| Our DFT code | r2scan | 500 | K1Ag2Au9V12O36 | 15.270 | 7 | −190710.29248 | 6.7994 8.1616 |  |  |
| Our DFT code | r2scan | 500 | K1Ag2Au9V12O36 | 15.270 | 20 | −190710.29243 | 6.8424 8.1587 |  |  |

Its other runs
| Program | Run | Functional | Cutoff or basis | Atoms | k-mesh | Charge | Energy (eV) | Levels round the gap (eV) |
| --- | --- | --- | --- | --- | --- | --- | --- | --- |
| VASP | supercell | pbesol | 300 eV | 120 | one point |  | −883.37227 | 1.863 1.935 3.061 3.074 |
| VASP | supercell | pbesol | 300 eV | 121 | one point | +1 | −888.74881 | 1.998 2.154 3.115 3.203 |
| VASP | supercell | pbesol | 300 eV | 121 | one point | +1 | −888.65260 | 2.028 2.108 3.098 3.147 |
| VASP | supercell | pbesol | 300 eV | 121 | one point | +3 | −892.94580 | 1.811 1.911 2.052 3.058 |
| VASP | supercell | pbesol | 300 eV | 121 | one point | +3 | −892.78540 | 1.807 1.957 2.030 3.076 |
| VASP | supercell | pbesol | 300 eV | 121 | one point | -1 | −882.69589 | 2.148 2.844 3.144 3.195 |
| VASP | supercell | pbesol | 300 eV | 121 | one point | -1 | −882.30001 | 2.109 2.964 3.178 3.236 |
| VASP | supercell | pbesol | 300 eV | 121 | one point |  | −885.61636 | 2.177 3.154 3.221 3.269; 2.025 2.192 3.252 3.285 |
| VASP | supercell | pbesol | 300 eV | 121 | one point |  | −885.55347 | 2.067 2.751 3.181 3.204; 1.929 2.082 2.854 3.188 |
| VASP | supercell | pbesol | 300 eV | 121 | one point | +2 | −890.88328 | 1.926 2.057 3.076 3.178; 1.859 1.960 2.110 3.093 |
| VASP | supercell | r2scan+rvv10 | 420 eV | 120 | one point |  | −1959.75114 | 1.474 1.516 2.864 2.882 |
| VASP | supercell | r2scan+rvv10 | 420 eV | 121 | one point | +1 | −2011.36262 | 1.600 1.762 2.895 3.001 |
| VASP | supercell | r2scan+rvv10 | 420 eV | 121 | one point | -1 | −2005.84606 | 1.775 2.606 2.934 2.997 |
| VASP | supercell | r2scan+rvv10 | 420 eV | 121 | one point |  | −2008.48069 | 1.652 2.474 2.985 2.990; 1.542 1.681 2.691 2.994 |
| VASP | supercell distorted for a carrier | pbesol | 300 eV | 121 | one point | +1 | −888.65925 | 1.988 2.140 2.934 3.159 |
| VASP | supercell distorted for a carrier | pbesol | 300 eV | 121 | one point | +1 | −888.64539 | 1.980 2.136 2.916 3.158 |
| VASP | supercell distorted for a carrier | pbesol | 300 eV | 121 | one point | +1 | −888.66113 | 1.979 2.137 2.930 3.155 |
| VASP | supercell distorted for a carrier | pbesol | 300 eV | 121 | one point | +1 | −888.64392 | 1.983 2.132 2.909 3.157 |
| VASP | supercell distorted for a carrier | r2scan+rvv10 | 420 eV | 121 | one point | +1 | −2011.22547 | 1.577 1.736 2.596 2.913 |
| VASP | supercell | pbesol | 300 eV | 121 | one point | +1 | −888.75987 | 1.998 2.146 3.115 3.201 |
| VASP | supercell | pbesol | 300 eV | 120 | one point |  | −883.36799 | 1.869 1.945 3.056 3.070 |
| VASP | supercell | hse06 | 420 eV | 121 | one point | +1 | −1044.05114 | 1.275 1.457 3.252 3.376 |
| VASP | supercell | hse06 | 420 eV | 120 | one point |  | −1039.69246 | 1.157 1.183 3.248 3.266 |
| VASP | supercell | hse06 | 420 eV | 121 | one point |  | −1040.96866 | 1.313 2.385 3.277 3.365; 1.204 1.351 3.054 3.374 |
| VASP | supercell | hse06 | 420 eV | 121 | one point | -1 | −1038.16983 | 1.435 2.590 3.289 3.375 |
| VASP | supercell | hse06 | 420 eV | 121 | one point |  | −1041.34822 | 1.453 2.146 3.356 3.426; 1.284 1.526 3.364 3.431 |
